# Vibrations at the zone centre, in DFT: ThMn3Re2, polymorph F1 (part 2 of 3)

Calculated with our DFT code (r²SCAN+rVV10), except where a learned potential is named.

ThMn3Re2 is treated as an alloy, with no charges.

## Displaced cells and force constants

```
Mn8 moved by -0.01483 0.00226 0.00000; energy -280237.624395
Mn1 -0.03225 -0.01913 -0.00115
Mn2 -0.00079 0.00001 0.00028
Mn3 -0.00085 -0.00282 0.00027
Mn4 0.00019 -0.00016 0.00100
Mn5 -0.04522 -0.02396 0.00491
Mn6 -0.00064 0.00279 -0.00048
Mn7 -0.02626 0.01587 -0.01568
Mn8 0.15666 -0.00030 -0.01054
Mn9 0.00009 -0.00438 0.00830
Mn10 0.00743 0.02339 0.00147
Mn11 -0.00491 -0.00160 0.00089
Mn12 0.00098 0.00025 0.00248
Mn13 -0.00062 0.00018 0.00026
Mn14 0.00083 -0.00126 0.00034
Mn15 -0.00019 -0.00063 -0.00104
Mn16 0.00043 0.00355 0.00020
Mn17 -0.00135 -0.00459 0.00951
Mn18 0.00100 -0.00383 0.00161
Re1 -0.00622 -0.00107 -0.00409
Re2 -0.01270 0.00598 0.00930
Re3 0.00057 0.00009 -0.00060
Re4 -0.00081 0.00068 -0.00004
Re5 -0.01084 0.00842 -0.00822
Re6 -0.00055 0.00052 -0.00088
Re7 -0.00073 -0.00090 -0.00104
Re8 -0.01575 0.00190 0.01152
Re9 -0.00138 -0.00709 -0.00827
Re10 -0.00216 0.00501 0.00220
Re11 -0.00078 0.00196 -0.00254
Re12 -0.00381 0.00077 -0.00070
Th1 0.00006 0.00071 0.00073
Th2 0.00008 -0.00071 -0.00028
Th3 0.00151 0.00045 -0.00074
Th4 -0.00081 -0.00045 -0.00042
Th5 -0.00025 -0.00098 0.00027
Th6 0.00004 0.00136 0.00119

Mn9 moved by 0.01483 -0.00226 0.00000; energy -280237.624453
Mn1 -0.00128 -0.00026 -0.00144
Mn2 -0.00095 0.00024 0.00128
Mn3 -0.00030 -0.00337 0.00097
Mn4 0.00349 0.00031 0.00275
Mn5 0.02028 0.00003 0.02585
Mn6 -0.00006 0.00315 0.00000
Mn7 0.02757 -0.00033 -0.01435
Mn8 -0.00138 0.00400 -0.00578
Mn9 -0.13895 0.02465 0.02115
Mn10 0.00011 -0.00694 -0.01529
Mn11 -0.00027 -0.00308 0.00142
Mn12 0.00189 -0.00008 0.00287
Mn13 0.00139 -0.00008 0.00084
Mn14 -0.00001 0.00253 0.00103
Mn15 -0.00050 -0.00022 -0.00037
Mn16 0.00164 0.00925 -0.01284
Mn17 0.00067 -0.00113 -0.00078
Mn18 0.00398 -0.01435 -0.02177
Re1 0.02056 -0.00990 0.00962
Re2 0.01155 -0.00515 0.01068
Re3 0.00044 -0.00003 -0.00185
Re4 0.00029 0.00011 0.00186
Re5 0.00035 -0.00071 -0.00326
Re6 0.00337 0.00020 -0.00043
Re7 -0.00139 -0.00004 -0.00026
Re8 -0.00288 0.00002 0.00649
Re9 0.00179 0.00052 -0.00651
Re10 0.00116 0.00045 0.00221
Re11 0.03087 -0.00040 -0.01366
Re12 0.00058 0.00048 -0.00018
Th1 0.00123 0.00055 -0.00096
Th2 -0.00061 -0.00029 -0.00157
Th3 0.00220 0.00028 -0.00035
Th4 -0.00004 -0.00021 -0.00061
Th5 -0.00231 -0.00039 0.00076
Th6 0.01553 0.00021 0.01250

Mn9 moved by -0.01483 0.00226 0.00000; energy -280237.624633
Mn1 0.00342 -0.00022 -0.00019
Mn2 -0.00123 0.00024 0.00037
Mn3 -0.00042 -0.00266 0.00110
Mn4 -0.00311 0.00089 -0.00054
Mn5 -0.01997 0.00001 -0.02527
Mn6 -0.00043 0.00202 0.00039
Mn7 -0.02831 0.00054 0.01630
Mn8 0.00168 -0.00174 0.00420
Mn9 0.13587 -0.02466 -0.02386
Mn10 -0.00049 0.00564 0.01489
Mn11 0.00010 0.00105 -0.00024
Mn12 0.00022 0.00000 0.00020
Mn13 -0.00138 0.00009 -0.00077
Mn14 0.00055 -0.00138 -0.00078
Mn15 -0.00005 -0.00003 -0.00098
Mn16 -0.00111 -0.00317 0.01091
Mn17 -0.00091 -0.00008 -0.00145
Mn18 -0.00366 0.00909 0.02133
Re1 -0.02139 0.00949 -0.00899
Re2 -0.01022 0.00526 -0.00948
Re3 0.00135 -0.00005 0.00004
Re4 -0.00099 0.00004 -0.00096
Re5 -0.00120 0.00021 0.00201
Re6 -0.00247 0.00029 -0.00208
Re7 0.00212 -0.00010 -0.00066
Re8 0.00201 -0.00051 -0.00381
Re9 -0.00251 0.00043 0.00827
Re10 -0.00297 -0.00035 -0.00045
Re11 -0.02845 -0.00048 0.01110
Re12 0.00016 0.00032 -0.00042
Th1 -0.00026 0.00030 0.00042
Th2 0.00030 -0.00046 0.00108
Th3 -0.00191 0.00047 0.00079
Th4 -0.00136 -0.00022 -0.00031
Th5 0.00143 -0.00046 -0.00021
Th6 -0.01444 0.00020 -0.01197

Mn9 moved by -0.00386 0.00000 0.01450; energy -280237.623660
Mn1 0.00293 -0.00025 -0.00220
Mn2 -0.00120 0.00025 0.00050
Mn3 -0.00014 -0.00214 0.00131
Mn4 0.00002 0.00061 -0.00019
Mn5 0.01789 0.00001 0.02357
Mn6 -0.00003 0.00172 0.00047
Mn7 -0.01935 0.00012 0.00930
Mn8 -0.01304 -0.02507 0.05383
Mn9 0.05634 0.00006 -0.25465
Mn10 -0.01343 0.02553 0.05431
Mn11 -0.00111 -0.00199 -0.00038
Mn12 0.00214 -0.00004 0.00320
Mn13 0.00073 0.00000 -0.00244
Mn14 -0.00072 0.00154 -0.00082
Mn15 -0.00077 -0.00012 -0.00113
Mn16 -0.01378 -0.02287 0.05773
Mn17 -0.00034 -0.00063 -0.00432
Mn18 -0.01392 0.02330 0.05858
Re1 0.00098 -0.00041 -0.00083
Re2 0.00496 0.00024 0.00086
Re3 0.00183 -0.00002 -0.00087
Re4 -0.00148 0.00007 0.00015
Re5 -0.00230 -0.00024 -0.00116
Re6 -0.00075 0.00025 -0.00286
Re7 0.00101 -0.00007 0.00069
Re8 -0.00099 -0.00025 -0.00149
Re9 0.00273 0.00047 0.00164
Re10 0.00125 0.00003 -0.00083
Re11 -0.01444 -0.00047 0.00414
Re12 0.00111 0.00039 -0.00015
Th1 0.00011 0.00041 -0.00023
Th2 0.00076 -0.00037 0.00043
Th3 -0.00126 0.00038 -0.00102
Th4 -0.00080 -0.00022 -0.00035
Th5 -0.00067 -0.00042 -0.00002
Th6 0.00576 0.00022 0.00524

Mn9 moved by 0.00386 0.00000 -0.01450; energy -280237.623631
Mn1 -0.00057 -0.00024 0.00048
Mn2 -0.00094 0.00024 0.00118
Mn3 -0.00064 -0.00388 0.00071
Mn4 0.00017 0.00061 0.00240
Mn5 -0.01753 -0.00001 -0.02295
Mn6 -0.00051 0.00344 -0.00012
Mn7 0.01912 0.00013 -0.00780
Mn8 0.01281 0.02624 -0.05330
Mn9 -0.05901 0.00001 0.25147
Mn10 0.01247 -0.02581 -0.05288
Mn11 0.00104 -0.00004 0.00148
Mn12 -0.00003 -0.00003 -0.00007
Mn13 -0.00061 0.00000 0.00254
Mn14 0.00138 -0.00040 0.00101
Mn15 0.00021 -0.00013 -0.00022
Mn16 0.01494 0.03000 -0.06165
Mn17 0.00018 -0.00059 0.00199
Mn18 0.01484 -0.02956 -0.06082
Re1 -0.00155 -0.00039 0.00156
Re2 -0.00418 0.00024 -0.00006
Re3 -0.00008 -0.00005 -0.00098
Re4 0.00079 0.00007 0.00079
Re5 0.00133 -0.00024 -0.00002
Re6 0.00168 0.00024 0.00037
Re7 -0.00024 -0.00008 -0.00167
Re8 0.00041 -0.00025 0.00394
Re9 -0.00366 0.00046 0.00047
Re10 -0.00317 0.00005 0.00269
Re11 0.01526 -0.00046 -0.00619
Re12 -0.00033 0.00041 -0.00048
Th1 0.00089 0.00044 -0.00027
Th2 -0.00108 -0.00038 -0.00094
Th3 0.00159 0.00037 0.00150
Th4 -0.00062 -0.00021 -0.00056
Th5 -0.00020 -0.00043 0.00062
Th6 -0.00417 0.00021 -0.00426

Mn13 moved by 0.01483 -0.00226 0.00000; energy -280237.623867
Mn1 0.00151 -0.00019 -0.00037
Mn2 -0.00069 0.00028 0.00128
Mn3 0.03871 0.02050 -0.00293
Mn4 0.02195 0.00002 0.02886
Mn5 0.00194 -0.00080 -0.00349
Mn6 0.04578 -0.02500 -0.00337
Mn7 -0.00123 0.00016 0.00063
Mn8 0.00074 0.00112 -0.00083
Mn9 0.00033 -0.00005 -0.00047
Mn10 0.00029 -0.00050 -0.00009
Mn11 0.00054 -0.00090 0.00028
Mn12 0.00244 -0.00012 0.00258
Mn13 -0.22903 0.02038 -0.01790
Mn14 0.00082 0.00064 0.00013
Mn15 -0.00181 -0.00009 -0.00073
Mn16 0.03836 0.02572 -0.00488
Mn17 0.02139 -0.00126 0.02586
Mn18 0.04465 -0.02912 -0.00360
Re1 -0.00041 -0.00043 -0.00098
Re2 0.00713 -0.00004 -0.01291
Re3 0.00175 0.00013 -0.00048
Re4 -0.00056 0.00007 0.00104
Re5 0.00654 -0.00053 -0.01452
Re6 0.00032 -0.00042 -0.00507
Re7 0.00021 -0.00008 0.00009
Re8 -0.00045 -0.00092 -0.00251
Re9 -0.00125 -0.00397 0.00884
Re10 -0.00010 0.00016 0.00140
Re11 -0.00057 -0.00495 0.00670
Re12 0.00036 0.00035 -0.00161
Th1 0.00078 0.00046 -0.00062
Th2 -0.00039 -0.00033 -0.00013
Th3 -0.00003 0.00044 0.00039
Th4 -0.00067 -0.00040 -0.00069
Th5 -0.00011 -0.00039 -0.00008
Th6 0.00078 0.00005 0.00022

Mn13 moved by -0.00386 0.00000 0.01450; energy -280237.624369
Mn1 0.00013 -0.00024 -0.00059
Mn2 -0.00198 0.00024 0.00107
Mn3 -0.01517 -0.01213 0.00091
Mn4 0.02211 0.00061 0.02719
Mn5 -0.00317 0.00000 0.00838
Mn6 -0.01506 0.01171 0.00009
Mn7 0.00033 0.00012 0.00029
Mn8 0.00004 0.00380 0.00134
Mn9 -0.00059 0.00003 -0.00414
Mn10 -0.00034 -0.00335 0.00179
Mn11 -0.00003 0.00166 0.00240
Mn12 0.00143 -0.00004 -0.00098
Mn13 0.04205 -0.00003 -0.15797
Mn14 0.00032 -0.00210 0.00194
Mn15 -0.00023 -0.00013 -0.00106
Mn16 -0.01439 -0.00622 -0.00116
Mn17 0.02122 -0.00061 0.02435
Mn18 -0.01453 0.00666 -0.00030
Re1 -0.00141 -0.00040 0.00380
Re2 -0.01832 0.00024 0.02474
Re3 0.00271 -0.00001 -0.00123
Re4 0.00006 0.00008 0.00057
Re5 -0.01810 -0.00024 0.02183
Re6 -0.00047 0.00024 0.00336
Re7 0.00078 -0.00007 -0.00034
Re8 -0.00135 -0.00026 0.00607
Re9 0.00577 0.00048 0.01690
Re10 0.00105 0.00006 0.00053
Re11 0.00666 -0.00046 0.01534
Re12 -0.00080 0.00040 0.00315
Th1 -0.00036 0.00041 -0.00043
Th2 0.00043 -0.00037 0.00003
Th3 0.00075 0.00038 0.00052
Th4 0.00011 -0.00022 0.00030
Th5 -0.00124 -0.00044 0.00012
Th6 0.00160 0.00021 0.00120

Re1 moved by 0.01483 -0.00226 0.00000; energy -280237.624291
Mn1 0.00296 -0.00188 -0.00715
Mn2 -0.00177 0.00030 0.00066
Mn3 -0.00043 -0.00408 0.00072
Mn4 0.00408 0.00050 -0.00116
Mn5 -0.00063 -0.00026 -0.00162
Mn6 -0.00022 0.00373 0.00001
Mn7 0.01096 -0.00456 -0.00938
Mn8 0.00704 0.00932 0.01304
Mn9 0.02010 -0.00992 0.00544
Mn10 0.00745 -0.01299 0.01833
Mn11 0.00406 -0.00248 0.00299
Mn12 0.00125 0.00003 0.00237
Mn13 0.00004 -0.00006 -0.00111
Mn14 0.00436 0.00183 0.00245
Mn15 0.00068 -0.00011 -0.00082
Mn16 0.01491 -0.00806 -0.01513
Mn17 0.00049 -0.00020 -0.00198
Mn18 0.01141 0.00692 -0.01150
Re1 -0.15993 0.02537 -0.02040
Re2 0.04971 0.00022 0.00931
Re3 -0.00057 -0.00007 0.00003
Re4 0.00294 0.00002 -0.00048
Re5 0.00022 -0.00030 -0.00031
Re6 0.00210 0.00026 -0.00197
Re7 0.00002 -0.00012 0.00554
Re8 0.00660 -0.00053 0.00241
Re9 -0.00119 0.00082 0.00289
Re10 0.00247 0.00006 0.00434
Re11 0.00161 -0.00047 -0.00101
Re12 0.00115 0.00044 -0.00140
Th1 0.01029 -0.00043 0.00103
Th2 -0.00249 -0.00037 0.00075
Th3 -0.00211 0.00057 -0.00189
Th4 -0.00367 -0.00029 -0.00258
Th5 0.00124 -0.00019 0.00251
Th6 0.00485 -0.00301 0.00506

Re1 moved by -0.01483 0.00226 0.00000; energy -280237.624482
Mn1 -0.00113 0.00141 0.00601
Mn2 -0.00045 0.00018 0.00103
Mn3 -0.00034 -0.00190 0.00137
Mn4 -0.00369 0.00072 0.00325
Mn5 0.00065 0.00026 0.00176
Mn6 -0.00028 0.00141 0.00039
Mn7 -0.01060 0.00500 0.01107
Mn8 -0.00697 -0.00700 -0.01369
Mn9 -0.02184 0.00944 -0.00831
Mn10 -0.00820 0.01151 -0.01797
Mn11 -0.00402 0.00033 -0.00180
Mn12 0.00084 -0.00010 0.00078
Mn13 0.00010 0.00005 0.00117
Mn14 -0.00359 -0.00057 -0.00215
Mn15 -0.00124 -0.00014 -0.00057
Mn16 -0.01357 0.01359 0.01217
Mn17 -0.00081 -0.00100 -0.00022
Mn18 -0.01055 -0.01164 0.01046
Re1 0.15657 -0.02583 0.02008
Re2 -0.04643 0.00033 -0.00728
Re3 0.00247 0.00000 -0.00180
Re4 -0.00371 0.00014 0.00122
Re5 -0.00093 -0.00016 -0.00081
Re6 -0.00122 0.00023 -0.00058
Re7 0.00073 -0.00005 -0.00660
Re8 -0.00734 -0.00002 0.00037
Re9 0.00036 0.00010 -0.00107
Re10 -0.00423 0.00006 -0.00290
Re11 -0.00106 -0.00042 -0.00121
Re12 -0.00042 0.00035 0.00070
Th1 -0.01038 0.00129 -0.00146
Th2 0.00223 -0.00040 -0.00127
Th3 0.00246 0.00018 0.00236
Th4 0.00227 -0.00014 0.00179
Th5 -0.00211 -0.00067 -0.00191
Th6 -0.00360 0.00347 -0.00440

Re1 moved by -0.00386 0.00000 0.01450; energy -280237.624770
Mn1 -0.01392 -0.00024 0.03105
Mn2 -0.00024 0.00023 0.00041
Mn3 -0.00050 -0.00256 0.00054
Mn4 0.00143 0.00060 0.00067
Mn5 0.00220 -0.00001 0.00289
Mn6 -0.00041 0.00214 -0.00031
Mn7 -0.01232 0.00011 0.00988
Mn8 0.00480 0.01527 0.01723
Mn9 0.00257 0.00003 -0.00201
Mn10 0.00443 -0.01479 0.01770
Mn11 -0.00083 -0.00099 -0.00030
Mn12 0.00108 -0.00002 0.00153
Mn13 -0.00123 0.00000 0.00337
Mn14 -0.00046 0.00054 -0.00076
Mn15 -0.00082 -0.00012 -0.00107
Mn16 -0.01248 0.00559 0.01105
Mn17 0.00477 -0.00064 -0.00294
Mn18 -0.01261 -0.00516 0.01191
Re1 0.02090 -0.00040 -0.12070
Re2 0.00002 0.00027 0.00342
Re3 0.00234 -0.00002 -0.00070
Re4 -0.00210 0.00005 -0.00190
Re5 -0.00210 -0.00025 0.00290
Re6 0.00049 0.00022 -0.00162
Re7 0.00304 -0.00009 0.00123
Re8 -0.00220 -0.00024 0.00174
Re9 -0.00022 0.00046 0.00398
Re10 0.00061 0.00003 -0.00724
Re11 -0.00032 -0.00047 0.00188
Re12 -0.00088 0.00039 0.00040
Th1 0.00374 0.00041 0.00343
Th2 -0.00117 -0.00037 -0.00012
Th3 0.00483 0.00037 -0.00003
Th4 -0.00019 -0.00022 0.00034
Th5 0.00043 -0.00039 0.00163
Th6 0.00731 0.00024 0.01055

Re1 moved by 0.00386 0.00000 -0.01450; energy -280237.624583
Mn1 0.01511 -0.00024 -0.03100
Mn2 -0.00193 0.00025 0.00129
Mn3 -0.00024 -0.00336 0.00158
Mn4 -0.00119 0.00062 0.00158
Mn5 -0.00210 0.00001 -0.00290
Mn6 -0.00008 0.00292 0.00076
Mn7 0.01231 0.00014 -0.00825
Mn8 -0.00446 -0.01232 -0.01726
Mn9 -0.00469 0.00004 -0.00090
Mn10 -0.00481 0.01273 -0.01683
Mn11 0.00063 -0.00099 0.00138
Mn12 0.00096 -0.00005 0.00156
Mn13 0.00128 0.00000 -0.00350
Mn14 0.00099 0.00054 0.00093
Mn15 0.00027 -0.00013 -0.00034
Mn16 0.01388 0.00035 -0.01404
Mn17 -0.00503 -0.00058 0.00095
Mn18 0.01375 0.00008 -0.01322
Re1 -0.02183 -0.00040 0.11854
Re2 0.00095 0.00021 -0.00196
Re3 -0.00053 -0.00006 -0.00111
Re4 0.00147 0.00009 0.00270
Re5 0.00136 -0.00023 -0.00385
Re6 0.00024 0.00028 -0.00097
Re7 -0.00246 -0.00006 -0.00212
Re8 0.00136 -0.00026 0.00105
Re9 -0.00036 0.00047 -0.00193
Re10 -0.00229 0.00004 0.00848
Re11 0.00112 -0.00047 -0.00398
Re12 0.00158 0.00040 -0.00109
Th1 -0.00339 0.00044 -0.00388
Th2 0.00093 -0.00038 -0.00035
Th3 -0.00439 0.00038 0.00043
Th4 -0.00118 -0.00021 -0.00116
Th5 -0.00130 -0.00046 -0.00100
Th6 -0.00592 0.00019 -0.00959

Re2 moved by 0.01483 -0.00226 0.00000; energy -280237.624214
Mn1 0.00300 -0.00045 -0.00099
Mn2 -0.00176 0.00027 -0.00015
Mn3 0.00024 -0.00502 0.00207
Mn4 0.04572 0.00101 -0.00928
Mn5 -0.00111 -0.00511 0.00496
Mn6 -0.00024 0.00365 0.00177
Mn7 0.00061 -0.00017 0.00038
Mn8 0.01339 -0.00262 -0.01526
Mn9 0.00962 -0.00497 0.00593
Mn10 0.01136 0.00257 -0.01379
Mn11 0.01221 -0.00259 0.01197
Mn12 0.00191 -0.00047 -0.00016
Mn13 0.00695 -0.00030 -0.01701
Mn14 0.00988 0.00140 0.00925
Mn15 0.00036 -0.00001 -0.00043
Mn16 0.00221 0.01138 0.00627
Mn17 -0.00070 -0.00047 0.00358
Mn18 0.00442 -0.01242 0.01093
Re1 0.04615 -0.00050 0.01214
Re2 -0.18326 0.01790 -0.00378
Re3 -0.00148 -0.00030 0.00000
Re4 0.00036 0.00015 -0.00009
Re5 0.00032 -0.00107 -0.00443
Re6 0.00205 -0.00021 -0.00172
Re7 0.00196 0.00000 0.00106
Re8 -0.00133 -0.00034 -0.00095
Re9 0.00126 -0.00030 0.00298
Re10 -0.00273 0.00024 -0.00119
Re11 0.01112 -0.00116 -0.00429
Re12 0.00096 0.00032 -0.00197
Th1 0.00094 0.00033 0.00040
Th2 0.00092 -0.00053 -0.00175
Th3 0.00191 0.00036 0.00086
Th4 0.00062 -0.00013 0.00007
Th5 -0.00089 -0.00041 0.00036
Th6 0.00304 -0.00002 0.00225

Re2 moved by -0.01483 0.00226 0.00000; energy -280237.624198
Mn1 -0.00092 -0.00004 -0.00055
Mn2 -0.00046 0.00020 0.00184
Mn3 -0.00110 -0.00089 0.00007
Mn4 -0.04313 0.00027 0.01101
Mn5 0.00118 0.00509 -0.00503
Mn6 -0.00034 0.00140 -0.00130
Mn7 -0.00016 0.00043 0.00109
Mn8 -0.01400 0.00507 0.01487
Mn9 -0.01215 0.00545 -0.00921
Mn10 -0.01255 -0.00397 0.01408
Mn11 -0.01161 0.00026 -0.01026
Mn12 0.00035 0.00041 0.00314
Mn13 -0.00671 0.00028 0.01661
Mn14 -0.00881 -0.00005 -0.00871
Mn15 -0.00084 -0.00024 -0.00101
Mn16 -0.00137 -0.00551 -0.00852
Mn17 0.00066 -0.00075 -0.00580
Mn18 -0.00391 0.00752 -0.01163
Re1 -0.05000 -0.00040 -0.01250
Re2 0.18456 -0.01781 0.00636
Re3 0.00322 0.00024 -0.00177
Re4 -0.00106 -0.00002 0.00096
Re5 -0.00117 0.00058 0.00358
Re6 -0.00124 0.00068 -0.00089
Re7 -0.00125 -0.00015 -0.00202
Re8 0.00063 -0.00015 0.00337
Re9 -0.00226 0.00128 -0.00100
Re10 0.00086 -0.00017 0.00297
Re11 -0.00962 0.00014 0.00125
Re12 -0.00019 0.00046 0.00126
Th1 -0.00011 0.00052 -0.00094
Th2 -0.00119 -0.00021 0.00123
Th3 -0.00156 0.00039 -0.00039
Th4 -0.00205 -0.00032 -0.00092
Th5 0.00003 -0.00044 0.00026
Th6 -0.00172 0.00043 -0.00149

Re2 moved by -0.00386 0.00000 0.01450; energy -280237.624587
Mn1 0.00135 -0.00025 -0.00249
Mn2 -0.00096 0.00026 0.00086
Mn3 0.00131 0.00179 0.00414
Mn4 -0.02463 0.00061 0.00532
Mn5 0.00765 0.00000 0.01418
Mn6 0.00145 -0.00221 0.00331
Mn7 0.00010 0.00012 0.00344
Mn8 -0.01186 0.00596 0.01176
Mn9 0.00606 0.00002 -0.00030
Mn10 -0.01222 -0.00549 0.01220
Mn11 0.00406 -0.00591 0.00279
Mn12 -0.00167 -0.00003 0.00069
Mn13 -0.01472 0.00000 0.02329
Mn14 0.00444 0.00545 0.00234
Mn15 0.00031 -0.00012 0.00025
Mn16 0.00732 0.00775 0.01624
Mn17 -0.00564 -0.00061 -0.00103
Mn18 0.00719 -0.00733 0.01708
Re1 -0.00442 -0.00039 0.00186
Re2 0.04296 0.00026 -0.12504
Re3 0.00223 -0.00003 -0.00051
Re4 -0.00041 0.00007 0.00211
Re5 -0.00447 -0.00025 -0.00322
Re6 -0.00206 0.00023 0.00008
Re7 -0.00136 -0.00009 -0.00094
Re8 0.00226 -0.00026 -0.00728
Re9 0.00278 0.00044 0.00107
Re10 -0.00254 0.00006 0.00286
Re11 -0.00387 -0.00045 0.01358
Re12 0.00046 0.00039 0.00358
Th1 -0.00004 0.00045 -0.00155
Th2 -0.00145 -0.00037 -0.00084
Th3 0.00033 0.00038 0.00082
Th4 -0.00029 -0.00020 -0.00058
Th5 -0.00040 -0.00043 -0.00028
Th6 0.00074 0.00018 0.00022

Re2 moved by 0.00386 0.00000 -0.01450; energy -280237.624634
Mn1 0.00074 -0.00024 0.00095
Mn2 -0.00121 0.00023 0.00083
Mn3 -0.00203 -0.00769 -0.00200
Mn4 0.02525 0.00061 -0.00324
Mn5 -0.00765 0.00000 -0.01383
Mn6 -0.00193 0.00724 -0.00285
Mn7 0.00037 0.00013 -0.00206
Mn8 0.01130 -0.00339 -0.01227
Mn9 -0.00797 0.00005 -0.00252
Mn10 0.01094 0.00382 -0.01180
Mn11 -0.00414 0.00368 -0.00172
Mn12 0.00388 -0.00004 0.00235
Mn13 0.01564 0.00000 -0.02490
Mn14 -0.00380 -0.00411 -0.00218
Mn15 -0.00095 -0.00013 -0.00159
Mn16 -0.00698 -0.00237 -0.01921
Mn17 0.00533 -0.00060 -0.00104
Mn18 -0.00711 0.00281 -0.01837
Re1 0.00437 -0.00041 -0.00141
Re2 -0.04274 0.00022 0.12740
Re3 -0.00065 -0.00005 -0.00124
Re4 -0.00025 0.00008 -0.00118
Re5 0.00376 -0.00023 0.00281
Re6 0.00300 0.00027 -0.00247
Re7 0.00201 -0.00006 -0.00002
Re8 -0.00306 -0.00024 0.00982
Re9 -0.00369 0.00049 0.00088
Re10 0.00091 0.00002 -0.00120
Re11 0.00520 -0.00049 -0.01613
Re12 0.00027 0.00041 -0.00413
Th1 0.00095 0.00040 0.00105
Th2 0.00111 -0.00039 0.00029
Th3 -0.00001 0.00037 -0.00026
Th4 -0.00112 -0.00023 -0.00033
Th5 -0.00054 -0.00042 0.00084
Th6 0.00080 0.00025 0.00072

Re3 moved by 0.01483 -0.00226 0.00000; energy -280237.624146
Mn1 0.00154 -0.00016 -0.00096
Mn2 -0.00261 0.00018 -0.01218
Mn3 0.02131 -0.01814 0.02189
Mn4 0.05491 -0.00045 -0.01653
Mn5 0.00002 0.00012 0.00005
Mn6 0.01713 0.01262 0.01579
Mn7 -0.00219 0.00016 -0.00031
Mn8 0.00043 0.00100 -0.00043
Mn9 -0.00150 0.00004 -0.00069
Mn10 -0.00001 -0.00053 -0.00005
Mn11 0.00183 -0.00220 -0.00199
Mn12 0.00309 0.00035 0.00436
Mn13 0.00083 0.00017 0.00212
Mn14 0.00094 0.00045 -0.00190
Mn15 -0.00141 -0.00004 -0.00172
Mn16 0.00020 0.00328 -0.00142
Mn17 -0.00013 -0.00079 -0.00184
Mn18 0.00033 -0.00274 -0.00053
Re1 -0.00191 -0.00045 0.00136
Re2 -0.00196 -0.00002 0.00145
Re3 -0.19745 0.02032 -0.01163
Re4 0.05634 -0.00206 0.01574
Re5 -0.00229 -0.00004 -0.00276
Re6 0.01253 -0.00211 -0.01350
Re7 -0.00062 -0.00021 0.00068
Re8 0.00001 -0.00008 0.00018
Re9 0.00154 0.00080 0.00250
Re10 0.00004 -0.00006 0.00169
Re11 0.00806 -0.00077 0.00130
Re12 0.00394 0.00037 0.00216
Th1 0.01121 0.00130 -0.00220
Th2 0.00846 -0.00314 0.02558
Th3 0.00384 0.00070 0.00835
Th4 0.00223 -0.00779 -0.02845
Th5 -0.00171 -0.00022 -0.00578
Th6 0.00302 0.00012 -0.00033

Re3 moved by -0.01483 0.00226 0.00000; energy -280237.624056
Mn1 0.00060 -0.00032 -0.00072
Mn2 0.00083 0.00022 0.01420
Mn3 -0.02337 0.01308 -0.02089
Mn4 -0.05675 0.00163 0.01973
Mn5 -0.00003 -0.00011 -0.00002
Mn6 -0.01859 -0.00824 -0.01622
Mn7 0.00271 0.00009 0.00168
Mn8 -0.00028 0.00106 -0.00071
Mn9 -0.00060 0.00003 -0.00240
Mn10 -0.00057 -0.00064 -0.00019
Mn11 -0.00187 0.00021 0.00300
Mn12 -0.00104 -0.00046 -0.00127
Mn13 -0.00082 -0.00017 -0.00215
Mn14 -0.00024 0.00065 0.00200
Mn15 0.00078 -0.00021 0.00031
Mn16 0.00053 0.00270 -0.00066
Mn17 -0.00011 -0.00043 -0.00042
Mn18 0.00017 -0.00238 0.00015
Re1 0.00114 -0.00035 -0.00075
Re2 0.00274 0.00050 -0.00024
Re3 0.19774 -0.02019 0.00943
Re4 -0.05036 0.00220 -0.01337
Re5 0.00131 -0.00043 0.00173
Re6 -0.01368 0.00267 0.01149
Re7 0.00133 0.00006 -0.00158
Re8 -0.00082 -0.00041 0.00232
Re9 -0.00238 0.00012 -0.00044
Re10 -0.00178 0.00013 0.00011
Re11 -0.00696 -0.00015 -0.00337
Re12 -0.00275 0.00041 -0.00260
Th1 -0.01023 -0.00043 0.00157
Th2 -0.00932 0.00225 -0.02586
Th3 -0.00338 0.00006 -0.00796
Th4 -0.00347 0.00716 0.02691
Th5 0.00090 -0.00063 0.00608
Th6 -0.00139 0.00031 0.00113

Re3 moved by -0.00386 0.00000 0.01450; energy -280237.624671
Mn1 0.00006 -0.00023 -0.00202
Mn2 -0.01693 0.00023 0.04176
Mn3 0.01494 -0.00934 0.01573
Mn4 -0.02440 0.00061 0.00503
Mn5 -0.00085 0.00000 -0.00043
Mn6 0.01503 0.00890 0.01487
Mn7 0.00154 0.00012 0.00027
Mn8 -0.00020 0.00183 -0.00134
Mn9 -0.00189 0.00003 -0.00199
Mn10 -0.00054 -0.00139 -0.00089
Mn11 -0.00163 -0.00111 0.00393
Mn12 0.00188 -0.00002 -0.00060
Mn13 0.00021 -0.00001 -0.00078
Mn14 -0.00128 0.00067 0.00345
Mn15 0.00114 -0.00013 -0.00163
Mn16 -0.00004 0.00284 -0.00109
Mn17 -0.00044 -0.00059 -0.00188
Mn18 -0.00018 -0.00243 -0.00025
Re1 0.00093 -0.00038 0.00045
Re2 0.00196 0.00023 0.00100
Re3 0.04289 -0.00001 -0.11620
Re4 -0.01288 0.00009 -0.00802
Re5 -0.00203 -0.00023 0.00150
Re6 -0.01292 0.00026 0.01828
Re7 -0.00067 -0.00008 0.00298
Re8 -0.00071 -0.00025 0.00200
Re9 -0.00087 0.00045 0.00180
Re10 -0.00038 0.00000 0.00073
Re11 0.00005 -0.00045 -0.00095
Re12 0.00293 0.00039 -0.00800
Th1 -0.00048 0.00042 0.00255
Th2 0.01070 -0.00038 0.01008
Th3 -0.00022 0.00037 -0.00010
Th4 -0.02023 -0.00024 0.02523
Th5 0.00397 -0.00043 -0.00504
Th6 0.00155 0.00024 -0.00043

Re3 moved by 0.00386 0.00000 -0.01450; energy -280237.624718
Mn1 0.00208 -0.00025 0.00036
Mn2 0.01435 0.00025 -0.03832
Mn3 -0.01590 0.00339 -0.01368
Mn4 0.02432 0.00061 -0.00283
Mn5 0.00081 0.00001 0.00036
Mn6 -0.01575 -0.00381 -0.01450
Mn7 -0.00100 0.00013 0.00109
Mn8 0.00033 0.00016 0.00027
Mn9 -0.00027 0.00004 -0.00115
Mn10 -0.00006 0.00029 0.00072
Mn11 0.00156 -0.00116 -0.00289
Mn12 0.00035 -0.00005 0.00369
Mn13 -0.00025 0.00001 0.00080
Mn14 0.00194 0.00069 -0.00332
Mn15 -0.00171 -0.00012 0.00035
Mn16 0.00079 0.00317 -0.00099
Mn17 0.00012 -0.00062 -0.00037
Mn18 0.00069 -0.00273 -0.00014
Re1 -0.00166 -0.00042 0.00011
Re2 -0.00100 0.00025 0.00025
Re3 -0.03929 -0.00007 0.11247
Re4 0.01207 0.00006 0.00929
Re5 0.00110 -0.00025 -0.00265
Re6 0.01270 0.00024 -0.02022
Re7 0.00141 -0.00007 -0.00381
Re8 -0.00012 -0.00025 0.00058
Re9 0.00033 0.00048 0.00050
Re10 -0.00144 0.00008 0.00100
Re11 0.00073 -0.00048 -0.00135
Re12 -0.00241 0.00040 0.00708
Th1 0.00128 0.00044 -0.00308
Th2 -0.01068 -0.00038 -0.01022
Th3 0.00047 0.00038 0.00037
Th4 0.01911 -0.00019 -0.02651
Th5 -0.00495 -0.00043 0.00548
Th6 -0.00007 0.00020 0.00128

Re4 moved by 0.01483 -0.00226 0.00000; energy -280237.624671
Mn1 0.00230 -0.00019 0.00172
Mn2 -0.00096 0.00033 0.00197
Mn3 0.00755 -0.00866 0.00293
Mn4 0.00454 0.00095 0.00276
Mn5 -0.00016 -0.00004 0.00059
Mn6 0.00824 0.00853 0.00253
Mn7 -0.00220 0.00006 0.00020
Mn8 0.00046 0.00027 -0.00061
Mn9 -0.00043 0.00008 -0.00255
Mn10 -0.00006 0.00008 -0.00022
Mn11 0.00091 -0.00095 0.00018
Mn12 -0.00069 0.00001 0.00175
Mn13 -0.00017 -0.00002 0.00040
Mn14 0.00145 0.00070 -0.00052
Mn15 0.00109 -0.00012 -0.00167
Mn16 0.00044 0.00269 -0.00159
Mn17 -0.00025 -0.00059 -0.00010
Mn18 0.00031 -0.00220 -0.00071
Re1 0.00290 -0.00047 -0.00065
Re2 0.00114 0.00032 0.00068
Re3 0.05067 -0.00224 -0.00003
Re4 -0.11357 0.01033 -0.00638
Re5 0.00123 -0.00017 -0.00188
Re6 0.00761 0.00032 -0.00109
Re7 0.00474 0.00028 -0.01001
Re8 0.00162 -0.00037 0.00076
Re9 0.00035 0.00052 0.00075
Re10 -0.00189 -0.00007 -0.00044
Re11 0.00062 -0.00061 -0.00180
Re12 -0.00002 0.00035 0.00240
Th1 0.01912 -0.00370 -0.00716
Th2 0.01010 -0.00246 -0.01776
Th3 -0.00092 -0.00044 0.00719
Th4 0.00058 -0.00105 0.01421
Th5 -0.00224 -0.00178 0.01224
Th6 -0.00440 0.00034 0.00191

Re4 moved by -0.01483 0.00226 0.00000; energy -280237.624752
Mn1 -0.00015 -0.00029 -0.00337
Mn2 -0.00099 0.00013 -0.00022
Mn3 -0.00830 0.00276 -0.00095
Mn4 -0.00431 0.00026 -0.00067
Mn5 0.00015 0.00004 -0.00054
Mn6 -0.00872 -0.00346 -0.00221
Mn7 0.00250 0.00020 0.00102
Mn8 -0.00035 0.00179 -0.00050
Mn9 -0.00171 -0.00001 -0.00057
Mn10 -0.00056 -0.00125 0.00001
Mn11 -0.00100 -0.00113 0.00092
Mn12 0.00282 -0.00007 0.00141
Mn13 0.00019 0.00002 -0.00037
Mn14 -0.00084 0.00049 0.00070
Mn15 -0.00174 -0.00014 0.00039
Mn16 0.00030 0.00328 -0.00047
Mn17 0.00005 -0.00063 -0.00215
Mn18 0.00018 -0.00290 0.00034
Re1 -0.00376 -0.00034 0.00123
Re2 -0.00028 0.00017 0.00047
Re3 -0.05600 0.00211 -0.00289
Re4 0.12066 -0.01019 0.00833
Re5 -0.00197 -0.00031 0.00071
Re6 -0.00748 0.00011 -0.00131
Re7 -0.00398 -0.00041 0.00913
Re8 -0.00244 -0.00013 0.00171
Re9 -0.00110 0.00041 0.00128
Re10 0.00006 0.00013 0.00221
Re11 0.00035 -0.00032 -0.00017
Re12 0.00070 0.00042 -0.00303
Th1 -0.01761 0.00439 0.00676
Th2 -0.01085 0.00187 0.01763
Th3 0.00110 0.00121 -0.00664
Th4 -0.00201 0.00081 -0.01532
Th5 0.00128 0.00091 -0.01188
Th6 0.00582 0.00008 -0.00099

Re4 moved by -0.00386 0.00000 0.01450; energy -280237.625067
Mn1 0.00259 -0.00023 -0.00249
Mn2 0.00083 0.00024 0.00390
Mn3 -0.00262 0.00058 0.00039
Mn4 -0.00100 0.00062 0.00156
Mn5 -0.00014 0.00000 0.00001
Mn6 -0.00247 -0.00098 -0.00046
Mn7 0.00119 0.00013 0.00023
Mn8 0.00040 0.00073 -0.00011
Mn9 0.00017 0.00004 -0.00126
Mn10 0.00004 -0.00028 0.00034
Mn11 0.00019 -0.00111 -0.00016
Mn12 0.00169 -0.00005 0.00274
Mn13 0.00058 -0.00001 0.00015
Mn14 0.00057 0.00065 -0.00059
Mn15 0.00020 -0.00013 0.00254
Mn16 -0.00018 0.00328 -0.00088
Mn17 0.00081 -0.00062 -0.00125
Mn18 -0.00029 -0.00285 -0.00003
Re1 -0.00201 -0.00041 -0.00197
Re2 -0.00025 0.00024 0.00205
Re3 0.00126 -0.00004 -0.00649
Re4 0.02259 0.00005 -0.05896
Re5 0.00070 -0.00024 -0.00025
Re6 -0.00060 0.00024 -0.00621
Re7 -0.00999 -0.00004 -0.00132
Re8 -0.00022 -0.00022 0.00220
Re9 -0.00183 0.00046 0.00139
Re10 0.00040 0.00003 0.00493
Re11 -0.00174 -0.00048 -0.00194
Re12 0.00628 0.00039 0.00222
Th1 -0.00366 0.00041 0.01043
Th2 -0.01540 -0.00037 0.01857
Th3 0.00963 0.00037 0.00899
Th4 -0.00437 -0.00022 0.00408
Th5 -0.00841 -0.00041 0.01659
Th6 0.00504 0.00021 0.00106

Re4 moved by 0.00386 0.00000 -0.01450; energy -280237.625152
Mn1 -0.00045 -0.00025 0.00079
Mn2 -0.00275 0.00024 -0.00219
Mn3 0.00193 -0.00656 0.00168
Mn4 0.00124 0.00059 0.00081
Mn5 0.00008 0.00000 -0.00005
Mn6 0.00203 0.00611 0.00086
Mn7 -0.00063 0.00012 0.00108
Mn8 -0.00030 0.00133 -0.00098
Mn9 -0.00226 0.00003 -0.00187
Mn10 -0.00066 -0.00089 -0.00053
Mn11 -0.00032 -0.00097 0.00123
Mn12 0.00040 -0.00002 0.00038
Mn13 -0.00061 0.00001 -0.00016
Mn14 0.00002 0.00053 0.00076
Mn15 -0.00075 -0.00012 -0.00379
Mn16 0.00089 0.00270 -0.00118
Mn17 -0.00098 -0.00059 -0.00102
Mn18 0.00075 -0.00228 -0.00035
Re1 0.00139 -0.00039 0.00258
Re2 0.00114 0.00024 -0.00092
Re3 0.00056 -0.00004 0.00405
Re4 -0.02393 0.00010 0.06223
Re5 -0.00148 -0.00025 -0.00079
Re6 0.00144 0.00025 0.00374
Re7 0.01098 -0.00010 0.00030
Re8 -0.00077 -0.00028 0.00036
Re9 0.00112 0.00047 0.00069
Re10 -0.00232 0.00005 -0.00315
Re11 0.00258 -0.00046 -0.00004
Re12 -0.00578 0.00040 -0.00288
Th1 0.00501 0.00044 -0.01128
Th2 0.01478 -0.00038 -0.01859
Th3 -0.00922 0.00038 -0.00870
Th4 0.00290 -0.00022 -0.00532
Th5 0.00767 -0.00044 -0.01779
Th6 -0.00373 0.00023 0.00007

Re6 moved by 0.01483 -0.00226 0.00000; energy -280237.624413
Mn1 0.00281 -0.00034 -0.00076
Mn2 0.00234 -0.00210 0.00961
Mn3 0.00140 -0.00023 0.00440
Mn4 0.01626 -0.00899 0.00939
Mn5 -0.00136 0.00000 -0.00288
Mn6 0.00310 -0.00210 0.00834
Mn7 0.00174 0.00017 0.00086
Mn8 0.00092 0.00013 -0.00013
Mn9 0.00184 -0.00001 -0.00203
Mn10 0.00049 0.00038 0.00033
Mn11 0.01348 -0.01061 -0.01237
Mn12 -0.00142 0.00021 0.00018
Mn13 -0.00011 -0.00067 -0.00097
Mn14 0.01330 0.01040 -0.01155
Mn15 -0.00081 -0.00069 0.00847
Mn16 0.00390 0.00070 0.00085
Mn17 0.00019 -0.00051 -0.00039
Mn18 0.00364 -0.00032 0.00166
Re1 0.00134 -0.00036 0.00089
Re2 0.00202 -0.00021 -0.00151
Re3 0.01480 -0.00246 -0.01077
Re4 0.00742 0.00012 0.00126
Re5 -0.00136 -0.00037 0.00191
Re6 -0.15955 0.01817 -0.01432
Re7 0.00241 -0.00017 0.00029
Re8 -0.00059 -0.00036 0.00068
Re9 -0.00045 0.00030 0.00124
Re10 -0.00052 0.00017 0.00072
Re11 0.02649 -0.00004 0.01013
Re12 0.00732 0.00015 -0.00025
Th1 -0.00157 0.00052 0.00128
Th2 0.02719 -0.00074 0.00789
Th3 -0.00334 0.00041 -0.00100
Th4 0.01582 -0.00018 -0.01292
Th5 0.00114 -0.00058 0.00204
Th6 -0.00028 0.00019 -0.00059

Re6 moved by -0.01483 0.00226 0.00000; energy -280237.624357
Mn1 -0.00057 -0.00014 -0.00087
Mn2 -0.00435 0.00250 -0.00772
Mn3 -0.00214 -0.00589 -0.00254
Mn4 -0.01600 0.01075 -0.00725
Mn5 0.00130 0.00000 0.00294
Mn6 -0.00355 0.00748 -0.00831
Mn7 -0.00115 0.00008 0.00051
Mn8 -0.00081 0.00191 -0.00100
Mn9 -0.00401 0.00007 -0.00110
Mn10 -0.00111 -0.00154 -0.00057
Mn11 -0.01421 0.00919 0.01425
Mn12 0.00347 -0.00031 0.00292
Mn13 0.00002 0.00068 0.00093
Mn14 -0.01303 -0.00978 0.01222
Mn15 0.00012 0.00044 -0.00983
Mn16 -0.00324 0.00535 -0.00297
Mn17 -0.00038 -0.00071 -0.00187
Mn18 -0.00323 -0.00487 -0.00209
Re1 -0.00199 -0.00044 -0.00026
Re2 -0.00127 0.00070 0.00279
Re3 -0.01142 0.00227 0.00852
Re4 -0.00767 0.00000 -0.00066
Re5 0.00061 -0.00013 -0.00300
Re6 0.16093 -0.01810 0.01225
Re7 -0.00166 0.00003 -0.00134
Re8 -0.00025 -0.00015 0.00179
Re9 -0.00042 0.00062 0.00087
Re10 -0.00134 -0.00010 0.00112
Re11 -0.02791 -0.00097 -0.01287
Re12 -0.00661 0.00066 -0.00031
Th1 0.00228 0.00032 -0.00172
Th2 -0.02685 -0.00002 -0.00795
Th3 0.00355 0.00035 0.00155
Th4 -0.01685 -0.00022 0.01177
Th5 -0.00193 -0.00029 -0.00159
Th6 0.00169 0.00024 0.00139

Re6 moved by -0.00386 0.00000 0.01450; energy -280237.624259
Mn1 0.00072 -0.00025 -0.00069
Mn2 -0.00185 0.00026 0.00679
Mn3 0.01054 0.00614 0.02848
Mn4 0.00331 0.00062 0.00143
Mn5 0.00034 0.00001 0.00309
Mn6 0.01068 -0.00655 0.02763
Mn7 0.00052 0.00012 0.00071
Mn8 -0.00058 0.00098 -0.00111
Mn9 -0.00100 0.00001 -0.00280
Mn10 -0.00096 -0.00053 -0.00069
Mn11 -0.01315 0.00542 0.01878
Mn12 0.00661 -0.00002 0.00052
Mn13 -0.00365 0.00001 0.00387
Mn14 -0.01278 -0.00588 0.01832
Mn15 -0.00126 -0.00012 0.02936
Mn16 0.00014 0.00377 -0.00183
Mn17 0.00066 -0.00061 -0.00102
Mn18 0.00001 -0.00334 -0.00097
Re1 -0.00145 -0.00037 -0.00028
Re2 -0.00054 0.00024 0.00236
Re3 -0.01416 -0.00006 0.01745
Re4 -0.00232 0.00006 -0.00468
Re5 -0.00232 -0.00028 -0.01039
Re6 0.02938 0.00024 -0.17009
Re7 -0.00068 -0.00008 0.00002
Re8 -0.00090 -0.00026 -0.00011
Re9 -0.00171 0.00047 0.00339
Re10 -0.00203 0.00004 0.00144
Re11 0.01446 -0.00047 0.00814
Re12 -0.00047 0.00040 0.00041
Th1 -0.00065 0.00042 -0.00003
Th2 0.00023 -0.00039 0.00496
Th3 0.00029 0.00038 0.00081
Th4 -0.01430 -0.00020 0.01609
Th5 -0.00264 -0.00041 0.00085
Th6 0.00152 0.00021 -0.00021

Re6 moved by 0.00386 0.00000 -0.01450; energy -280237.624416
Mn1 0.00141 -0.00023 -0.00100
Mn2 -0.00017 0.00022 -0.00474
Mn3 -0.01179 -0.01313 -0.02713
Mn4 -0.00270 0.00059 0.00053
Mn5 -0.00032 -0.00001 -0.00320
Mn6 -0.01169 0.01268 -0.02795
Mn7 0.00004 0.00013 0.00063
Mn8 0.00072 0.00102 0.00000
Mn9 -0.00109 0.00006 -0.00024
Mn10 0.00039 -0.00058 0.00048
Mn11 0.01230 -0.00673 -0.01673
Mn12 -0.00474 -0.00005 0.00255
Mn13 0.00373 -0.00001 -0.00408
Mn14 0.01265 0.00630 -0.01717
Mn15 0.00101 -0.00013 -0.02869
Mn16 0.00068 0.00218 -0.00020
Mn17 -0.00085 -0.00061 -0.00126
Mn18 0.00056 -0.00175 0.00062
Re1 0.00077 -0.00043 0.00103
Re2 0.00113 0.00024 -0.00110
Re3 0.01709 -0.00001 -0.01957
Re4 0.00139 0.00009 0.00570
Re5 0.00139 -0.00020 0.00911
Re6 -0.02792 0.00026 0.16595
Re7 0.00131 -0.00007 -0.00115
Re8 0.00011 -0.00024 0.00258
Re9 0.00105 0.00046 -0.00110
Re10 0.00027 0.00003 0.00047
Re11 -0.01417 -0.00047 -0.01059
Re12 0.00116 0.00039 -0.00080
Th1 0.00159 0.00043 -0.00054
Th2 -0.00030 -0.00036 -0.00505
Th3 0.00008 0.00037 -0.00020
Th4 0.01331 -0.00023 -0.01768
Th5 0.00175 -0.00044 -0.00050
Th6 -0.00014 0.00022 0.00105

Re9 moved by 0.01483 -0.00226 0.00000; energy -280237.624485
Mn1 0.00138 -0.00084 -0.00150
Mn2 -0.00242 0.00033 0.00036
Mn3 0.01197 -0.00441 0.01181
Mn4 -0.00152 0.00035 -0.00249
Mn5 0.00898 -0.00017 -0.01477
Mn6 0.00941 0.00278 0.00849
Mn7 0.00122 0.00008 -0.00025
Mn8 0.00166 0.01226 0.00367
Mn9 0.00114 0.00007 0.00234
Mn10 0.00383 -0.01342 0.00795
Mn11 0.00126 -0.00252 0.00001
Mn12 0.03155 0.00006 -0.00589
Mn13 -0.00095 -0.00446 0.00607
Mn14 0.00106 0.00099 0.00056
Mn15 -0.00052 -0.00020 -0.00059
Mn16 0.00907 0.00450 -0.01498
Mn17 0.01409 -0.00571 0.01334
Mn18 0.00835 -0.00481 -0.01348
Re1 -0.00107 -0.00004 0.00031
Re2 0.00206 -0.00054 0.00432
Re3 0.00290 0.00032 -0.00103
Re4 0.00037 0.00013 -0.00084
Re5 0.01043 -0.00099 -0.00295
Re6 0.00048 0.00006 -0.00276
Re7 0.00044 -0.00024 -0.00263
Re8 0.02553 0.00021 0.02282
Re9 -0.14790 0.01797 -0.01226
Re10 0.00663 -0.00026 0.00249
Re11 0.00022 -0.00180 -0.00661
Re12 0.00164 0.00035 -0.00072
Th1 0.00052 0.00046 -0.00119
Th2 0.00067 -0.00043 0.00018
Th3 0.00250 0.00038 0.00246
Th4 -0.00326 -0.00012 -0.00029
Th5 -0.00200 -0.00039 0.00086
Th6 0.00026 0.00007 -0.00279

Re9 moved by -0.01483 0.00226 0.00000; energy -280237.624467
Mn1 0.00070 0.00037 -0.00027
Mn2 0.00033 0.00015 0.00127
Mn3 -0.01203 -0.00185 -0.00923
Mn4 0.00179 0.00088 0.00472
Mn5 -0.00884 0.00017 0.01445
Mn6 -0.00948 0.00250 -0.00782
Mn7 -0.00084 0.00017 0.00152
Mn8 -0.00135 -0.01041 -0.00491
Mn9 -0.00315 0.00001 -0.00533
Mn10 -0.00429 0.01256 -0.00842
Mn11 -0.00144 0.00049 0.00111
Mn12 -0.02778 -0.00007 0.00872
Mn13 0.00087 0.00442 -0.00614
Mn14 -0.00048 0.00012 -0.00030
Mn15 -0.00002 -0.00004 -0.00073
Mn16 -0.00898 0.00193 0.01333
Mn17 -0.01474 0.00489 -0.01576
Mn18 -0.00835 -0.00064 0.01335
Re1 0.00047 -0.00080 0.00057
Re2 -0.00147 0.00105 -0.00326
Re3 -0.00103 -0.00035 -0.00084
Re4 -0.00107 0.00001 0.00180
Re5 -0.01031 0.00036 0.00083
Re6 0.00051 0.00044 0.00008
Re7 0.00017 0.00009 0.00171
Re8 -0.02890 -0.00075 -0.02097
Re9 0.14777 -0.01737 0.01605
Re10 -0.00840 0.00035 -0.00082
Re11 0.00031 0.00084 0.00438
Re12 -0.00102 0.00045 0.00005
Th1 0.00043 0.00040 0.00071
Th2 -0.00104 -0.00032 -0.00066
Th3 -0.00215 0.00036 -0.00198
Th4 0.00170 -0.00033 -0.00060
Th5 0.00108 -0.00045 -0.00036
Th6 0.00102 0.00037 0.00374

Re9 moved by -0.00386 0.00000 0.01450; energy -280237.624412
Mn1 0.00097 -0.00025 -0.00135
Mn2 -0.00035 0.00024 0.00075
Mn3 0.00405 -0.00969 0.00299
Mn4 -0.00224 0.00061 -0.00023
Mn5 -0.01486 0.00000 0.02100
Mn6 0.00417 0.00927 0.00215
Mn7 -0.00413 0.00014 0.00210
Mn8 0.00907 0.00287 0.01392
Mn9 -0.00895 0.00003 -0.00385
Mn10 0.00871 -0.00243 0.01442
Mn11 0.00159 0.00249 0.00468
Mn12 -0.01854 -0.00004 0.00537
Mn13 0.00781 -0.00002 0.01681
Mn14 0.00195 -0.00293 0.00422
Mn15 0.00086 -0.00014 -0.00004
Mn16 -0.00893 0.00283 0.00953
Mn17 0.00502 -0.00062 -0.00330
Mn18 -0.00905 -0.00240 0.01038
Re1 0.00176 -0.00036 0.00373
Re2 0.00181 0.00025 0.00012
Re3 0.00179 -0.00002 0.00012
Re4 -0.00078 0.00007 0.00110
Re5 -0.00536 -0.00025 0.01373
Re6 0.00064 0.00024 0.00149
Re7 -0.00043 -0.00006 -0.00107
Re8 0.00377 -0.00024 0.00800
Re9 0.02384 0.00049 -0.13312
Re10 -0.00053 0.00002 0.00126
Re11 -0.00477 -0.00045 0.00316
Re12 0.00008 0.00035 0.00277
Th1 0.00043 0.00043 -0.00050
Th2 0.00025 -0.00036 -0.00102
Th3 0.00020 0.00036 0.00048
Th4 -0.00120 -0.00023 -0.00090
Th5 -0.00050 -0.00043 0.00077
Th6 0.00186 0.00023 0.00035
```
